# More states and competing phases in DFT: NaZn2AsSe

DFT here is VASP in r²SCAN+rVV10.

S1, as DFT relaxed it:
C2/m; a 16.102, b 4.112, c 14.072, α 90.0, β 115.9, γ 90.0
Na 4i 0.749 0.500 0.129
Na 4i 0.249 0.000 0.620
Zn 4i 0.921 0.500 0.046
Zn 4i 0.089 0.000 0.709
Zn 4i 0.945 0.500 0.556
Zn 4i 0.050 0.000 0.196
As 4i 0.882 0.500 0.361
As 4i 0.120 0.000 0.896
Se 4i 0.385 0.000 0.855
Se 4i 0.120 0.000 0.391
Na has 6 As/Se at 2.98–3.06 Å; Zn has 3 or 4 As/Se at 2.41–2.80 Å.

The relaxation of S1 on the coarser k-mesh, printed by the script:
step   energy/eV  volume/Å³  force/(eV/Å)  pressure/GPa  cycles
   1   -208.3993    423.339        0.0981        -0.546      12
   2  -208.39417     414.91        0.1466         0.237      15
   3  -208.40812    417.587        0.0448         0.281      13
   4  -208.41102    418.643        0.0293         0.098      13
   5  -208.41191    419.001        0.0081         0.036      16

VASP's OSZICAR for S1, on the final 6×3×2 k-mesh:
       N       E                     dE             d eps       ncg     rms          rms(c)
DAV:   1    -0.208732580270E+03   -0.20873E+03   -0.52621E+00  7664   0.210E+01    0.255E+00
DAV:   2    -0.208570346531E+03    0.16223E+00   -0.10862E+00  7432   0.182E+01    0.790E-01
DAV:   3    -0.208568350248E+03    0.19963E-02   -0.10257E-01  8232   0.779E+00    0.389E-01
DAV:   4    -0.208566659009E+03    0.16912E-02   -0.26042E-02  7768   0.451E+00    0.151E-01
DAV:   5    -0.208566754228E+03   -0.95219E-04   -0.54141E-03  7984   0.111E+00    0.925E-02
DAV:   6    -0.208566228343E+03    0.52588E-03   -0.10585E-03  7984   0.561E-01    0.240E-02
DAV:   7    -0.208566115929E+03    0.11241E-03   -0.41437E-04  6640   0.421E-01    0.142E-02
DAV:   8    -0.208566069978E+03    0.45952E-04   -0.49436E-05  5688   0.171E-01    0.710E-03
DAV:   9    -0.208566032429E+03    0.37549E-04   -0.12512E-05  4064   0.582E-02    0.268E-03
DAV:  10    -0.208566026881E+03    0.55475E-05   -0.75254E-06  3648   0.683E-02 
   1 F= -.20856603E+03 E0= -.20856603E+03  d E =-.145615E-25

S3, as DFT relaxed it:
P2/m; a 10.089, b 4.115, c 10.116, α 90.0, β 91.7, γ 90.0
Na 1c 0.000 0.000 0.500
Na 1d 0.500 0.000 0.000
Na 2n 0.246 0.500 0.743
Zn 2n 0.879 0.500 0.777
Zn 2n 0.572 0.500 0.758
Zn 2m 0.639 0.000 0.529
Zn 2m 0.836 0.000 0.994
As 2n 0.717 0.500 0.955
As 2m 0.539 0.000 0.303
Se 2n 0.790 0.500 0.548
Se 2m 0.972 0.000 0.203
Na has 6 As/Se at 2.96–3.08 Å; Zn has 3 or 4 As/Se at 2.41–2.82 Å.

The relaxation of S3 on the coarser k-mesh, printed by the script:
step   energy/eV  volume/Å³  force/(eV/Å)  pressure/GPa  cycles
   1  -208.41631    423.732        0.1009        -0.555      12
   2  -208.40804    415.287        0.1678         0.162      15
   3  -208.42428    417.132        0.0513         0.383      12
   4  -208.42795    419.197        0.0289         0.094      13
   5  -208.42885    419.685        0.0083        -0.024      12
   6   -208.4291    419.152        0.0082          0.33      13
   7  -208.42893    419.741        0.0102         0.098      13

VASP's OSZICAR for S3, on the final 6×3×3 k-mesh:
       N       E                     dE             d eps       ncg     rms          rms(c)
DAV:   1    -0.208735962767E+03   -0.20874E+03   -0.51785E+00  7656   0.212E+01    0.253E+00
DAV:   2    -0.208571959849E+03    0.16400E+00   -0.10311E+00  7456   0.193E+01    0.853E-01
DAV:   3    -0.208573013574E+03   -0.10537E-02   -0.17365E-01  7984   0.106E+01    0.398E-01
DAV:   4    -0.208570675198E+03    0.23384E-02   -0.31225E-02  8080   0.556E+00    0.151E-01
DAV:   5    -0.208571436826E+03   -0.76163E-03   -0.11198E-02  7616   0.102E+00    0.893E-02
DAV:   6    -0.208570970253E+03    0.46657E-03   -0.12444E-03  7288   0.127E+00    0.421E-02
DAV:   7    -0.208570733173E+03    0.23708E-03   -0.38286E-04  7368   0.357E-01    0.245E-02
DAV:   8    -0.208570646654E+03    0.86520E-04   -0.11689E-04  6032   0.449E-01    0.661E-03
DAV:   9    -0.208570611525E+03    0.35129E-04   -0.65200E-05  5936   0.906E-02    0.476E-03
DAV:  10    -0.208570606050E+03    0.54750E-05   -0.72725E-06  3624   0.898E-02 
   1 F= -.20857061E+03 E0= -.20857061E+03  d E =-.280042E-23

S10, as DFT relaxed it:
P21/c; a 7.191, b 8.203, c 7.071, α 90.0, β 90.5, γ 90.0
Na 4e 0.000 0.126 0.254
Zn 4e 0.352 0.635 0.588
Zn 4e 0.613 0.617 0.917
As 4e 0.260 0.879 0.416
Se 4e 0.732 0.625 0.580
Na has 6 As/Se at 2.98–3.07 Å; Zn has 4 As/Se at 2.43–2.74 Å.

The relaxation of S10 on the coarser k-mesh, printed by the script:
step   energy/eV  volume/Å³  force/(eV/Å)  pressure/GPa  cycles
   1  -208.37234     421.79        0.0887        -0.522      10
   2  -208.37472    413.402        0.0871         0.301      15
   3  -208.38516    417.104        0.0035         0.097      12

VASP's OSZICAR for S10, on the final 4×3×3 k-mesh:
       N       E                     dE             d eps       ncg     rms          rms(c)
DAV:   1    -0.208702686104E+03   -0.20870E+03   -0.54036E+00  5360   0.230E+01    0.261E+00
DAV:   2    -0.208523254639E+03    0.17943E+00   -0.11303E+00  5224   0.207E+01    0.839E-01
DAV:   3    -0.208528153226E+03   -0.48986E-02   -0.19609E-01  5664   0.119E+01    0.420E-01
DAV:   4    -0.208524876850E+03    0.32764E-02   -0.29146E-02  5776   0.632E+00    0.162E-01
DAV:   5    -0.208525488644E+03   -0.61179E-03   -0.10907E-02  5592   0.107E+00    0.891E-02
DAV:   6    -0.208525041146E+03    0.44750E-03   -0.27644E-03  5176   0.211E+00    0.504E-02
DAV:   7    -0.208524816396E+03    0.22475E-03   -0.62610E-04  4872   0.959E-01    0.204E-02
DAV:   8    -0.208524752326E+03    0.64070E-04   -0.16922E-04  5496   0.448E-01    0.719E-03
DAV:   9    -0.208524707295E+03    0.45030E-04   -0.10214E-04  4168   0.105E-01    0.385E-03
DAV:  10    -0.208524703302E+03    0.39937E-05   -0.51456E-06  2376   0.403E-02 
   1 F= -.20852470E+03 E0= -.20852470E+03  d E =-.510421E-26

S87, as DFT relaxed it:
C2/m; a 7.098, b 4.097, c 43.670, α 90.0, β 93.1, γ 90.0
Na 2a 0.000 0.000 0.000
Na 4i 0.942 0.000 0.834
Na 4i 0.113 0.000 0.332
Na 2d 0.000 0.500 0.500
Zn 4i 0.702 0.000 0.101
Zn 4i 0.851 0.500 0.053
Zn 4i 0.812 0.000 0.435
Zn 4i 0.962 0.500 0.382
Zn 4i 0.761 0.000 0.279
Zn 4i 0.912 0.500 0.231
As 4i 0.682 0.000 0.044
As 4i 0.794 0.000 0.378
As 4i 0.931 0.500 0.288
Se 4i 0.876 0.500 0.123
Se 4i 0.153 0.000 0.457
Se 4i 0.738 0.000 0.209
Na has 6 As/Se at 3.01–3.11 Å; Zn has 3 or 4 As/Se at 2.37–2.56 Å.

The relaxation of S87 on the coarser k-mesh, printed by the script:
step   energy/eV  volume/Å³  force/(eV/Å)  pressure/GPa  cycles
   1  -312.12561    640.405        0.1183        -0.515      13
   2  -312.12737    627.669        0.1225         0.288      12
   3  -312.14156    632.709        0.0446         0.097      13
   4   -312.1431    634.084        0.0245         0.071      12

VASP's OSZICAR for S87, on the final 7×7×1 k-mesh:
       N       E                     dE             d eps       ncg     rms          rms(c)
DAV:   1    -0.313093090196E+03   -0.31309E+03   -0.85066E+00 14400   0.235E+01    0.330E+00
DAV:   2    -0.312809720659E+03    0.28337E+00   -0.19368E+00 13515   0.197E+01    0.940E-01
DAV:   3    -0.312806916407E+03    0.28043E-02   -0.12361E-01 15225   0.582E+00    0.482E-01
DAV:   4    -0.312804444611E+03    0.24718E-02   -0.42040E-02 13560   0.330E+00    0.183E-01
DAV:   5    -0.312804171374E+03    0.27324E-03   -0.61319E-03 15435   0.123E+00    0.115E-01
DAV:   6    -0.312803485100E+03    0.68627E-03   -0.19275E-03 14625   0.596E-01    0.362E-02
DAV:   7    -0.312803221341E+03    0.26376E-03   -0.70546E-04 12810   0.442E-01    0.151E-02
DAV:   8    -0.312803182305E+03    0.39037E-04   -0.10839E-04 12630   0.117E-01    0.842E-03
DAV:   9    -0.312803138597E+03    0.43708E-04   -0.14553E-05  7575   0.718E-02    0.399E-03
DAV:  10    -0.312803121587E+03    0.17010E-04   -0.60366E-06  6450   0.456E-02    0.168E-03
DAV:  11    -0.312803118943E+03    0.26446E-05   -0.42208E-06  6375   0.214E-02 
   1 F= -.31280312E+03 E0= -.31280312E+03  d E =-.115753E-26

S306, as DFT relaxed it:
R3m; a 4.086, b 4.086, c 66.057, α 90.0, β 90.0, γ 120.0
Na 3a 0.000 0.000 0.501
Na 3a 0.667 0.333 0.615
Na 3a 0.000 0.000 0.391
Zn 3a 0.333 0.667 0.535
Zn 3a 0.667 0.333 0.569
Zn 3a 0.000 0.000 0.650
Zn 3a 0.667 0.333 0.348
Zn 3a 0.333 0.667 0.426
Zn 3a 0.667 0.333 0.458
As 3a 0.667 0.333 0.532
As 3a 0.333 0.667 0.644
As 3a 0.667 0.333 0.421
Se 3a 0.000 0.000 0.584
Se 3a 0.333 0.667 0.363
Se 3a 0.333 0.667 0.473
Na has 6 As/Se at 3.00–3.11 Å; Zn has 3 or 4 As/Se at 2.37–2.56 Å.

The relaxation of S306 on the coarser k-mesh, printed by the script:
step   energy/eV  volume/Å³  force/(eV/Å)  pressure/GPa  cycles
   1  -156.20054    322.329        0.0908        -0.596      11
   2  -156.20113     315.92        0.1255         0.208      15
   3  -156.20422    317.311        0.0952         0.344      11
   4  -156.20869    319.958        0.0439        -0.077      12
   5  -156.21003    318.368        0.0137          0.04      13

VASP's OSZICAR for S306, on the final 7×7×1 k-mesh:
       N       E                     dE             d eps       ncg     rms          rms(c)
DAV:   1    -0.156392885370E+03   -0.15639E+03   -0.34422E+00  4568   0.173E+01    0.189E+00
DAV:   2    -0.156315247755E+03    0.77638E-01   -0.51187E-01  4784   0.136E+01    0.770E-01
DAV:   3    -0.156308043291E+03    0.72045E-02   -0.68844E-02  5088   0.601E+00    0.294E-01
DAV:   4    -0.156308735347E+03   -0.69206E-03   -0.23638E-02  5056   0.269E+00    0.128E-01
DAV:   5    -0.156308609891E+03    0.12546E-03   -0.27633E-03  4768   0.875E-01    0.788E-02
DAV:   6    -0.156308236059E+03    0.37383E-03   -0.86344E-04  4760   0.585E-01    0.299E-02
DAV:   7    -0.156308072442E+03    0.16362E-03   -0.16904E-04  4136   0.330E-01    0.136E-02
DAV:   8    -0.156308021368E+03    0.51074E-04   -0.38595E-05  3688   0.120E-01    0.578E-03
DAV:   9    -0.156307992090E+03    0.29277E-04   -0.79063E-06  2696   0.621E-02    0.231E-03
DAV:  10    -0.156307985083E+03    0.70076E-05   -0.34404E-06  2312   0.362E-02    0.112E-03
DAV:  11    -0.156307984148E+03    0.93510E-06   -0.16066E-06  2080   0.253E-02 
   1 F= -.15630798E+03 E0= -.15630798E+03  d E =-.769748E-22
